# Carrier masses: KTlV6Ag2Au2O18, polymorph F3

The nominal charges in KTlV6Ag2Au2O18 are K +1, Tl +1, V +5, Ag +1, Au +1 and O -2.

Band edges (VASP, r²SCAN without spin–orbit coupling; interpolated by BoltzTraP2)
| State | Share that it stands for at 300 K | k-points | Valence top (eV) | Conduction bottom (eV) | Gap (eV) | Fit's miss at held-out points (meV) |
| --- | --- | --- | --- | --- | --- | --- |
| F3-2 | 0.99 | 112 | 3.419 | 5.225 | 1.806 | 0.8 |

Effective masses at 300 K and a net doping of 10¹⁷ per cm³, in mₑ (BoltzTraP2; the conductivity mass is the harmonic mean of three perpendicular axes; k and [u v w], a lattice direction within 8°, refer to the cell that was run, which may be oblique and unlike the conventional one, and directions in round brackets are Cartesian in its frame; ± is the largest change with a tenth of the k-points left out)
| State | Carriers | Edge's character in the run that relaxed the cell | Edge at k | Valleys there, with spin | Band's width (eV) | Conductivity mass | Lightest | Heaviest | Density-of-states mass |
| --- | --- | --- | --- | --- | --- | --- | --- | --- | --- |
| F3-2 | holes | Au d 42%, O p 24%, Ag d 18% | (0.5, 0.167, 0.5), in a valley that is flat to 4 meV as far as (0.5, 0, 0.5) | 2 | 0.15 | 5.73 ± 0.09 | 2.4 along [0 0 1] | over 30 along (0.17, 0.89, 0.42) | 6.6 |
| F3-2 | electrons | V d 78%, O p 13% | (0.167, 0.333, −0.167), in a valley that is flat to 10 meV as far as (0, 0.5, 0) | 2 | 0.10 | 8.91 ± 0.03 | 5.5 along [0 0 1] | 20 along [2 −1 0] | 7.4 |

The undoped crystal, with the gap for atoms at rest widened by 1.15 eV, as the dielectric-dependent hybrid of r²SCAN widens it
| State | T (K) | Gap (eV) | N_c (per cm³) | N_v (per cm³) | Carriers of each kind (per cm³) |
| --- | --- | --- | --- | --- | --- |
| F3-2 | 300 | 2.96 | 5.0×10²⁰ | 4.3×10²⁰ | 6.5×10⁻⁵ |
| F3-2 | 600 | 2.96 | 1.2×10²¹ | 1.0×10²¹ | 4.2×10⁸ |
| F3-2 | 900 | 2.96 | 2.1×10²¹ | 1.7×10²¹ | 9.9×10¹² |

No mobility from the Boltzmann equation
For holes: The holes' conductivity mass is over 3 electron masses, so they would go only about an atomic spacing between collisions, and band transport doesn't describe them.
For electrons: The electrons' conductivity mass is over 3 electron masses, so they would go only about an atomic spacing between collisions, and band transport doesn't describe them.

Wall time and hardware
VASP, r²SCAN, the density and the bands at 112 k-points, with their fit; 60 atoms; 7220 s on 60 CPUs (Intel Xeon)
BoltzTraP2, four fits of the bands with their transport sums; 60 atoms; 33 s on 4 CPUs (AMD EPYC)
BoltzTraP2, one fit with the sums for the Hall factor; 60 atoms; 28 s on 16 CPUs (AMD EPYC)
